# Excerpts of the DFT runs: K3Na7Li8Si6O3F36

Calculated with VASP (r²SCAN+rVV10).

The nominal charges in K3Na7Li8Si6O3F36 are K +1, Na +1, Li +1, Si +4, O -2 and F -1.

VASP, the last line of OSZICAR for every state that had DFT:
polymorph F1, state F1-1, 63 atoms: 1 F= -.45497630E+03 E0= -.45497630E+03  d E =-.105014E-10
    E0 / atoms = -454.97630 / 63 = -7.22185 eV
polymorph F3, state F3-1, 63 atoms: 1 F= -.45494396E+03 E0= -.45494396E+03  d E =-.189862E-24
    E0 / atoms = -454.94396 / 63 = -7.22133 eV
polymorph S18, state S18, 63 atoms: 1 F= -.45490841E+03 E0= -.45490841E+03  d E =-.716373E-34
    E0 / atoms = -454.90841 / 63 = -7.22077 eV
polymorph F2, state F2-1, 63 atoms: 1 F= -.45488998E+03 E0= -.45488998E+03  d E =-.117423E-11
    E0 / atoms = -454.88998 / 63 = -7.22048 eV
polymorph S15, state S15, 63 atoms: 1 F= -.45488002E+03 E0= -.45488002E+03  d E =-.133225E-10
    E0 / atoms = -454.88002 / 63 = -7.22032 eV
polymorph S34, state S34, 63 atoms: 1 F= -.45486563E+03 E0= -.45486563E+03  d E =-.866218E-49
    E0 / atoms = -454.86563 / 63 = -7.22009 eV
polymorph S27, state S27, 63 atoms: 1 F= -.45486007E+03 E0= -.45486007E+03  d E =-.277341E-15
    E0 / atoms = -454.86007 / 63 = -7.22000 eV
polymorph F1, state F1-6, 63 atoms: 1 F= -.45485734E+03 E0= -.45485734E+03  d E =-.124984E-23
    E0 / atoms = -454.85734 / 63 = -7.21996 eV
polymorph S35, state S35, 63 atoms: 1 F= -.45484313E+03 E0= -.45484313E+03  d E =-.585099E-20
    E0 / atoms = -454.84313 / 63 = -7.21973 eV
polymorph S53, state S53, 63 atoms: 1 F= -.45477806E+03 E0= -.45477806E+03  d E =-.764411E-23
    E0 / atoms = -454.77806 / 63 = -7.21870 eV
polymorph F3, state F3-9, 63 atoms: 1 F= -.45471373E+03 E0= -.45471373E+03  d E =-.600886E-19
    E0 / atoms = -454.71373 / 63 = -7.21768 eV
polymorph F1, state F1-27, 63 atoms: 1 F= -.45464544E+03 E0= -.45464544E+03  d E =-.592730E-42
    E0 / atoms = -454.64544 / 63 = -7.21659 eV
polymorph F3, state F3-50, 63 atoms: 1 F= -.45448051E+03 E0= -.45448051E+03  d E =-.878525E-17
    E0 / atoms = -454.48051 / 63 = -7.21398 eV
polymorph S109, state S109, 63 atoms: 1 F= -.45447026E+03 E0= -.45447026E+03  d E =-.434447E-14
    E0 / atoms = -454.47026 / 63 = -7.21381 eV
polymorph F2, state F2-8, 63 atoms: 1 F= -.45445519E+03 E0= -.45445519E+03  d E =-.426210E-29
    E0 / atoms = -454.45519 / 63 = -7.21357 eV
polymorph S93, state S93, 63 atoms: 1 F= -.45445490E+03 E0= -.45445490E+03  d E =-.166772E-37
    E0 / atoms = -454.45490 / 63 = -7.21357 eV
polymorph F1, state F1-188, 63 atoms: 1 F= -.45431653E+03 E0= -.45431653E+03  d E =-.526890E-37
    E0 / atoms = -454.31653 / 63 = -7.21137 eV
polymorph S187, state S187, 63 atoms: 1 F= -.45425465E+03 E0= -.45425465E+03  d E =-.115219E-41
    E0 / atoms = -454.25465 / 63 = -7.21039 eV
polymorph F1, state F1-SQS, 63 atoms: 1 F= -.45372795E+03 E0= -.45372795E+03  d E =-.161640E-21
    E0 / atoms = -453.72795 / 63 = -7.20203 eV
The same for the competing phases that are in no reaction up to 1200 K:
FK, 2 atoms: 1 F= -.16901951E+02 E0= -.16901951E+02  d E =-.609812E-15
    E0 / atoms = -16.90195 / 2 = -8.45098 eV
KLiO5Si2, 18 atoms: 1 F= -.16789396E+03 E0= -.16789396E+03  d E =-.542633E-17
    E0 / atoms = -167.89396 / 18 = -9.32744 eV
Na6O19Si8, 132 atoms: 1 F= -.11651541E+04 E0= -.11651541E+04  d E =-.563838E-23
    E0 / atoms = -1165.15410 / 132 = -8.82692 eV
F4LiNa3, 8 atoms: 1 F= -.49266894E+02 E0= -.49266894E+02  d E =-.251938E-30
    E0 / atoms = -49.26689 / 8 = -6.15836 eV
FK (a lone molecule), 2 atoms: 1 F= -.14358540E+02 E0= -.14358540E+02  d E =-.948602E-30
    E0 / atoms = -14.35854 / 2 = -7.17927 eV
FLi (a lone molecule), 2 atoms: 1 F= -.10228018E+02 E0= -.10228018E+02  d E =-.890273E-32
    E0 / atoms = -10.22802 / 2 = -5.11401 eV

VASP's OSZICAR for state F1-1:
       N       E                     dE             d eps       ncg     rms          rms(c)
DAV:   1    -0.455075141701E+03   -0.45508E+03   -0.99441E+00 10032   0.155E+01    0.540E+00
DAV:   2    -0.455002946452E+03    0.72195E-01   -0.90629E-01 10936   0.614E+00    0.446E+00
DAV:   3    -0.454980958399E+03    0.21988E-01   -0.16560E-01 12064   0.191E+00    0.191E+00
DAV:   4    -0.454977978106E+03    0.29803E-02   -0.16476E-02 12192   0.765E-01    0.384E-01
DAV:   5    -0.454977284042E+03    0.69406E-03   -0.43635E-03 12128   0.310E-01    0.153E-01
DAV:   6    -0.454976782897E+03    0.50115E-03   -0.66700E-04 11288   0.130E-01    0.950E-02
DAV:   7    -0.454976473089E+03    0.30981E-03   -0.27964E-04 11312   0.103E-01    0.239E-02
DAV:   8    -0.454976301085E+03    0.17200E-03   -0.11646E-04  9232   0.101E-01    0.284E-02
DAV:   9    -0.454976290556E+03    0.10529E-04   -0.22688E-04 10752   0.600E-02    0.199E-02
DAV:  10    -0.454976296159E+03   -0.56028E-05   -0.25674E-05  5664   0.305E-02
   1 F= -.45497630E+03 E0= -.45497630E+03  d E =-.105014E-10

VASP's OUTCAR for state F1-1, positions and forces, with the atoms in the order Li Li Li Li Li Li Li Li O O O F F F F F F F F F F F F F F F F F F F F F F F F F F F F F F F F F F F F Na Na Na Na Na Na Na Si Si Si Si Si Si K K K:
 POSITION                                       TOTAL-FORCE (eV/Angst)
 -----------------------------------------------------------------------------------
      4.92858      7.81077      2.35471         0.001768      0.002328     -0.009194
      6.25083     -0.02945      0.51219        -0.000139     -0.005609     -0.007002
      0.45484      2.16229      8.40482         0.007152      0.002754     -0.007491
      7.30740     -3.16891      8.69994        -0.007501      0.002309      0.002298
      3.18081      8.26866      0.14395         0.002301      0.007103     -0.007976
      0.33354      4.99482      8.73245         0.000513      0.000585     -0.005994
      2.70402      5.28418      7.35492        -0.012618     -0.008376      0.006204
      5.94455      2.94056      1.41240        -0.002865     -0.001356      0.002920
      0.07504     -2.08695      5.36867        -0.002970     -0.007104     -0.000649
     -0.37633      0.54734      9.11722        -0.008619      0.002032     -0.019644
     -0.80571      3.18644      4.86310        -0.002415      0.010559     -0.008118
      4.20289      1.55406      3.37439         0.007958     -0.001486      0.001586
      3.48763      6.12839      5.85657         0.005165      0.003427     -0.000762
      2.35243      3.60768      0.78326         0.014069     -0.002385     -0.008271
      6.17677      2.68032      9.04143         0.000827     -0.015586      0.019857
      2.58583     -0.97287      3.30371        -0.007389     -0.005005      0.001755
      2.08116      3.65441      6.57162         0.002157     -0.009010      0.000663
      0.22879      7.21431      3.89295        -0.002878      0.005369      0.000668
      5.15641      0.82016      7.83858        -0.002631      0.008241      0.003920
      1.35567      5.65053      1.55784        -0.008108      0.006998      0.008772
      5.55049     -1.97874      6.52670         0.001719     -0.009264     -0.002828
      4.41623      3.00983      5.19885         0.002400     -0.000846     -0.007575
      0.91298      4.92860      4.94590         0.002361      0.003110      0.003869
      4.00055      7.69328      4.10986         0.008998     -0.002205      0.002702
      2.47424     -1.56518      5.62970        -0.004273      0.000520     -0.006124
      1.94708      0.45817      8.59082         0.004047      0.005355      0.002145
      1.60439      2.68835      4.48580        -0.008640     -0.000368      0.002870
      5.29680      3.62706      3.02363         0.002136     -0.006568     -0.003868
      5.14680      4.46938      0.47856         0.006298      0.005731     -0.004792
      3.91817      4.49411      8.40231         0.004522      0.000573     -0.007369
      3.86129      9.09027      1.66013         0.000924     -0.001678      0.000098
      2.95423     -3.97802      8.04504        -0.002357     -0.001793      0.000193
      0.50146      0.31035      0.17691         0.002519      0.003302      0.004544
      5.73662      1.75412      0.10071         0.003212     -0.000487      0.002490
      1.27561      3.49715      9.35268        -0.001427      0.001642     -0.001871
      0.06893      3.64714      1.41441        -0.002627     -0.003535      0.002681
      5.56200      6.49316      6.96548        -0.006315      0.002460     -0.004416
      0.32178     -1.46306      2.94932         0.002073     -0.002224      0.003865
      4.19214      6.66771      0.41489        -0.001688      0.004972      0.008415
      5.67756      0.91651      5.10604        -0.000547      0.003380      0.002959
     -0.14034      4.25255      6.98583        -0.002213      0.000325      0.002020
      6.08439      6.35892      1.72966         0.003495      0.002680      0.000041
      0.63168     -1.58448      8.47455         0.005681     -0.007077     -0.006853
      0.97537      0.07777      4.71420        -0.000485     -0.007340     -0.002777
      0.47793      1.93893      6.57479        -0.003715     -0.003596     -0.005633
      6.53684      1.60896      2.93960         0.000262     -0.001110      0.004740
      5.49909      5.92708      4.66120         0.001885     -0.000903      0.004139
      5.32567      4.11783      6.84460        -0.003302      0.021385     -0.005283
      0.19339      6.65395      6.22254        -0.003189     -0.001787     -0.001569
      3.94782     -2.04353      8.54208        -0.000221      0.005717      0.001284
      0.36655      7.71121      1.71490        -0.001495      0.012344      0.013028
      4.75862     -0.59451      3.62402        -0.002234     -0.015878      0.000088
     -0.56662      5.06414      3.28005         0.002831     -0.006215      0.007281
      7.02230     -0.13756      6.64897        -0.003714      0.007433      0.012536
      5.57054      2.32611      4.14560        -0.002408     -0.005749     -0.003188
      0.63761      3.39321      5.66326         0.002606      0.001719      0.003453
      1.01469      4.54487      0.27043         0.003744     -0.004563      0.005839
      4.81106      7.20118      5.56033        -0.000566      0.002561      0.008805
      1.30549     -1.52293      4.37441         0.006985      0.003345     -0.011246
      5.72561      6.00573      0.03450        -0.001701     -0.000420     -0.000215
      3.04218      1.04823      6.22827         0.000769     -0.001242     -0.000484
      1.54213      1.34250      2.32945         0.000852      0.000504      0.001621
      3.11107      4.86237      3.46500        -0.000977      0.000001      0.000843
 -----------------------------------------------------------------------------------
    total drift:                               -0.012737     -0.001001     -0.031335
